# Optical properties: Sr2CdSi6Pb3O18, polymorph S37

The nominal charges in Sr2CdSi6Pb3O18 are Sr +2, Cd +2, Si +4, Pb +2 and O -2.

Optical properties of Sr2CdSi6Pb3O18 in polymorph S37
Structure: S37 (P-1), 60 atoms
Method: independent electrons in r²SCAN+rVV10, shifted by 0.78 eV to HSE06's gap
Left out: excitons, local fields (not in the ±; a field response has them), transitions that need a phonon, spin–orbit coupling in the spectrum, bands over 25 eV up
Not converged with the k-mesh: the absorption near the edge, and the lowest peaks
Not in the ±: the coarser mesh has a higher valence top and a lower conduction bottom, narrowing r²SCAN+rVV10's gap from 4.13 to 4.05 eV, so HSE06's gap or the shift may be off by about as much (S37 (P-1))


VASP, static dielectric tensor before the shift
     E(ev)        X           Y           Z          XY          YZ          ZX
    0.000000    3.414915    3.302342    3.345557   -0.005326   -0.006060   -0.020755

VASP, HSE06's levels at the band edges (eV)
 k-point     8 :       0.5000    0.5000    0.5000
  band No.  band energies     occupation
    211       2.2488      2.00000
    212       2.3355      2.00000
    213       7.2423      0.00000
    214       7.3060      0.00000

Direct transitions in r²SCAN+rVV10, with oscillator strengths f along x, y, z
lowest: 4.129 eV at (0.333, -0.333, 0.333), (O p 67% and Pb s 26%) → (Pb p 38%, O p 21%, O s 14% and Cd s 10%), f = 0.1450, 0.1462, 0.0372

First and highest prominent peaks of the mean ε₂ below 15 eV
5.12 eV: 0.65, O p → Pb p 30% and O p → O p 15%
7.46 eV: 3.31, O p → Pb p 40% and O p → O p 19%
12.94 eV: 2.78, O p → Sr d 26% and O p → O p 20%

Colour of daylight after 10 µm (CIELAB)
after the shift: L* 100, a* 0, b* 0
with no shift: L* 100, a* 0, b* 0

Values (± is the change between k-meshes, and at least the last digit; the spectrum's two meshes share their count along a₃)
Gap in r²SCAN+rVV10 (eV): 4.13
Gap in HSE06 (eV): 4.91 ± 0.07
Least direct gap after the shift (eV): 4.91 ± 0.07
Gap in HSE06 with r²SCAN's spin–orbit change (eV): 4.67 ± 0.07
Mean electronic permittivity after the shift: 3.17 ± 0.01
Most that the missing bands could add to it, by the sum rule: 0.51
Mean permittivity with no shift: 3.35
Mean index at 589 nm: 1.814 ± 0.005
Birefringence at 589 nm without local fields: 0.032 ± 0.002
Abbe number: 34 ± 1
Energy at which absorption first reaches 1 per µm (eV): 4.95 ± 0.07
Absorption 0.5 eV above the least direct gap (1/µm): 14.2 ± 7.9
Exciton's radius in the hydrogen model (Å): 1.3 (under the model's least radius, 8; binding: no value)



Wall time and hardware
Rough PBE steps, only to start the orbitals (for the spectrum), in VASP at 600 eV, 60 atoms of S37 (P-1), 8 k-points, 268 bands: 555 s on 16 CPU cores (AMD EPYC)
r²SCAN+rVV10, self-consistent (for the spectrum), in VASP at 600 eV, 60 atoms of S37 (P-1), 8 k-points, 268 bands: 626 s on 16 CPU cores (AMD EPYC)
r²SCAN+rVV10, dielectric function at the held density (for the spectrum), in VASP at 600 eV, 60 atoms of S37 (P-1), 8 k-points, 464 bands: 856 s on 16 CPU cores (AMD EPYC)
r²SCAN+rVV10, dielectric function at the held density (for the spectrum), in VASP at 600 eV, 60 atoms of S37 (P-1), 10 k-points, 464 bands: 1058 s on 16 CPU cores (AMD EPYC)
r²SCAN+rVV10, dipoles at single k-points at the held density (for the spectrum), in VASP at 600 eV, 60 atoms of S37 (P-1), 3 k-points, 288 bands: 537 s on 16 CPU cores (AMD EPYC)
Rough PBE steps, only to start the orbitals (for HSE06's gap), in VASP at 500 eV, 60 atoms of S37 (P-1), 8 k-points, 266 bands: 409 s on 16 CPU cores (Intel(R) Xeon(R) Processor @ 2.80GHz)
r²SCAN, self-consistent (for HSE06's gap), in VASP at 500 eV, 60 atoms of S37 (P-1), 8 k-points, 266 bands: 472 s on 16 CPU cores (Intel(R) Xeon(R) Processor @ 2.80GHz)
r²SCAN, continued with the band edges' points (for HSE06's gap), in VASP at 500 eV, 60 atoms of S37 (P-1), 9 k-points, 266 bands: 462 s on 16 CPU cores (Intel(R) Xeon(R) Processor @ 2.80GHz)
HSE06, self-consistent from converged r²SCAN orbitals (for HSE06's gap), in VASP at 500 eV, 60 atoms of S37 (P-1), 9 k-points, 240 bands: 12320 s on 16 CPU cores (Intel(R) Xeon(R) Processor @ 2.80GHz)
Rough PBE steps, only to start the orbitals (for the error bar of HSE06's gap), in VASP at 500 eV, 60 atoms of S37 (P-1), 1 k-point, 268 bands: 85 s on 16 CPU cores (AMD EPYC)
r²SCAN, self-consistent (for the error bar of HSE06's gap), in VASP at 500 eV, 60 atoms of S37 (P-1), 1 k-point, 268 bands: 87 s on 16 CPU cores (AMD EPYC)
r²SCAN, continued with the band edges' points (for the error bar of HSE06's gap), in VASP at 500 eV, 60 atoms of S37 (P-1), 2 k-points, 266 bands: 170 s on 16 CPU cores (AMD EPYC)
HSE06, self-consistent from converged r²SCAN orbitals (for the error bar of HSE06's gap), in VASP at 500 eV, 60 atoms of S37 (P-1), 2 k-points, 232 bands: 504 s on 16 CPU cores (AMD EPYC)
Rough PBE steps, only to start the orbitals (for the spin–orbit change), in VASP at 500 eV, 60 atoms of S37 (P-1), 4 k-points, 266 bands: 115 s on 16 CPU cores (AMD EPYC)
r²SCAN, self-consistent (for the spin–orbit change), in VASP at 500 eV, 60 atoms of S37 (P-1), 4 k-points, 266 bands: 134 s on 16 CPU cores (AMD EPYC)
r²SCAN, continued with the band edges' points (for the spin–orbit change), in VASP at 500 eV, 60 atoms of S37 (P-1), 5 k-points, 268 bands: 187 s on 16 CPU cores (AMD EPYC)
Rough PBE steps, only to start the orbitals of spinors (for the spin–orbit change), in VASP at 500 eV, 60 atoms of S37 (P-1), 4 k-points, 532 bands: 576 s on 16 CPU cores (AMD EPYC)
r²SCAN with spin–orbit coupling, self-consistent (for the spin–orbit change), in VASP at 500 eV, 60 atoms of S37 (P-1), 4 k-points, 532 bands: 726 s on 16 CPU cores (AMD EPYC)
r²SCAN with spin–orbit coupling, continued with the band edges' points (for the spin–orbit change), in VASP at 500 eV, 60 atoms of S37 (P-1), 5 k-points, 532 bands: 908 s on 16 CPU cores (AMD EPYC)

Further known sources of error: the limited number of empty bands.
